# Optical properties: Ta5Sb4As5Se8N18, polymorph F3

The nominal charges in Ta5Sb4As5Se8N18 are Ta +5, Sb +5, As +5, Se -2 and N -3.

Optical properties of Ta5Sb4As5Se8N18 in polymorph F3
Structure: F3-1 (P1), 40 atoms, standing for 100% of the weight at 300 K
That share includes any other orderings that were assigned to it
Method: independent electrons in r²SCAN+rVV10, with an assumed damping of 0.1 eV
Left out: excitons, local fields (not in the ±; a field response has them), transitions that need a phonon, spin–orbit coupling in the spectrum, bands over 22 eV up, off-diagonal parts between bands
Not reliable: VASP's plasma energy along an axis with only two k-points, where symmetry can cancel the velocity, and so the anisotropy and the infrared along it
Not in the ±: the smearing and the few k-points, which can lower or raise VASP's plasma energy, in other structures often by over 10%
Not converged with the k-mesh: the plasma energy, and so the infrared


VASP, squared plasma energy along x, y, z (eV²; no gap; filling smeared by 0.2 eV; no spin)
6×2×2: 0.685, 0.026, 0.000
7×2×2: 1.263, 0.026, 0.000
7×3×2: 1.226, 0.050, 0.000
mean: 1.058, 0.034, 0.000
no free electrons' plasma edge (ε₁ is already positive at 0.1 eV) along: y, z

First and highest prominent peaks of the mean ε₂ between bands from 0.3 to 10 eV
3.48 eV: 9.36

Colour of reflected daylight (CIELAB)
L* 63, a* -1, b* -3

Values (of the mean spectrum of three close k-meshes; ± is their scatter, and at least the last digit; the count along a₃ wasn't varied)
Plasma energy of the free electrons, as a root mean square (eV): 0.60 ± 0.10
Greatest principal plasma energy (eV): 1.03 ± 0.17
Plasma edge along x, where ε₁ first rises through zero (eV): 0.26 ± 0.05
Reflectance at 193 nm (%): 30.8 ± 0.3
Reflectance at 450 nm (%): 33.9 ± 0.2
Reflectance at 589 nm (%): 30.7 ± 0.4
Reflectance at 1550 nm (%): 29.5 ± 0.4



Wall time and hardware
Rough PBE steps, only to start the orbitals (for the spectrum), in VASP at 600 eV, 40 atoms of F3-1 (P1), 28 k-points, 208 bands: 899 s on 16 CPU cores (AMD EPYC)
r²SCAN+rVV10, self-consistent (for the spectrum), in VASP at 600 eV, 40 atoms of F3-1 (P1), 28 k-points, 208 bands: 1158 s on 16 CPU cores (AMD EPYC)
r²SCAN+rVV10, dielectric function at the held density (for the spectrum; 2 runs of its k-mesh series together), in VASP at 600 eV, 40 atoms of F3-1 (P1), 16 k-points, 416 bands: 1644 s on 16 CPU cores (AMD EPYC)
r²SCAN+rVV10, dielectric function at the held density (for the spectrum), in VASP at 600 eV, 40 atoms of F3-1 (P1), 22 k-points, 416 bands: 1244 s on 16 CPU cores (AMD EPYC)

Further known sources of error: the limited number of empty bands.
